# Band alignment by G₀W₀ for F1-1: Si4SnPbO12

Its self-consistent runs, the preliminary ones and those for corrections included. Energies and band edges depend on the cutoff and k-points, and different programs and functionals share no zero. A gap that is reported also takes in k-points off these meshes
| Program | Functional | Cutoff (eV) | Cell | Å³/atom | k-points | Energy (eV) | Band edges on its mesh (eV) | Pressure (GPa) | Largest force (eV/Å) |
| --- | --- | --- | --- | --- | --- | --- | --- | --- | --- |
| Our DFT code | r2scan+rvv10 | 500 | Pb1Sn1Si4O12 | 9.348 | 12 | −27341.16239 | 9.0552 11.3514 | −0.421 | 0.0342 |
| Our DFT code | r2scan+rvv10 | 500 | Pb1Sn1Si4O12 | 9.348 | 40 | −27341.16262 | 9.0655 11.3514 | −0.418 | 0.0342 |
| Our DFT code | r2scan+rvv10 | 500 | Pb1Sn1Si4O12 | 9.348 | 12 | −27341.16239 | 9.0552 11.3514 |  |  |
| Our DFT code | r2scan+rvv10 | 500 | Pb3O36Si12Sn3 | 13.948 | 5 | −82018.01507 |  | −0.154 | 1.3260 |
| Our DFT code | r2scan+rvv10 | 500 | Pb1Sn1Si4O12 | 9.348 | 12 | −27341.16239 | 9.0552 11.3514 | −0.421 | 0.0341 |
| Our DFT code | r2scan+rvv10 | 500 | Pb3O36Si12Sn3 | 13.948 | 19 | −82018.03279 |  | −0.140 | 1.5043 |
| Our DFT code | r2scan+rvv10 | 500 | Pb1Sn1Si4O12 | 9.348 | 131 | −27341.16261 | 9.0655 11.3514 | −0.418 | 0.0341 |
| Our DFT code | r2scan+rvv10 | 500 | Pb2O24Si8Sn2 | 16.248 | 4 | −54677.01562 |  | 0.188 | 0.0733 |
| Our DFT code | r2scan+rvv10 | 500 | Pb2O24Si8Sn2 | 16.248 | 10 | −54677.03517 |  | 0.084 | 0.0871 |
| Our DFT code | r2scan+rvv10 | 500 | Pb2O24Si8Sn2 | 16.248 | 19 | −54677.03511 |  | 0.085 | 0.0871 |
| Our DFT code | r2scan+rvv10 | 500 | O36Si12Pb3Sn3 | 19.669 | 6 | −82012.04737 | 0.0442 1.2601 | −2.020 | 0.0129 |
| Our DFT code | r2scan+rvv10 | 500 | O36Si12Pb3Sn3 | 19.669 | 8 | −82012.03890 | 0.0329 1.2604 | −2.015 | 0.0145 |
| Our DFT code | r2scan+rvv10 | 500 | Pb1Sn1Si4O12 | 9.348 | 46 | −27341.16247 | 9.0619 11.3514 | −0.420 | 0.0341 |
| Our DFT code | r2scan+rvv10 | 500 | O60Si20Pb5Sn5 | 16.579 | 6 | −136687.75636 | 3.1182 3.1433 | −2.150 | 5.4211 |
| Our DFT code | r2scan+rvv10 | 500 | Pb1Sn1Si4O12 | 9.348 | 36 | −27341.16237 | 9.0552 11.3514 | −0.421 | 0.0340 |
| Our DFT code | r2scan+rvv10 | 500 | O60Si20Pb5Sn5 | 16.579 | 38 | −136687.75712 | 3.1066 3.1469 | −2.134 | 5.3763 |
| Our DFT code | r2scan+rvv10 | 500 | Pb1Sn1Si4O12 | 9.348 | 652 | −27341.16261 | 9.0655 11.3514 | −0.418 | 0.0341 |
| Our DFT code | r2scan+rvv10 | 500 | Pb3O36Si12Sn3 | 13.948 | 10 | −82018.19591 |  | 0.006 | 0.0578 |
| Our DFT code | r2scan+rvv10 | 500 | Pb3O36Si12Sn3 | 13.948 | 19 | −82018.19585 |  | 0.006 | 0.0578 |
| Our DFT code | r2scan+rvv10 | 500 | Pb1Sn1Si4O12 | 9.348 | 9 | −27341.16224 | 9.0655 11.3513 | −0.423 | 0.0341 |
| VASP | r2scan+rvv10 | 600 | Pb1Sn1Si4O12 | 9.348 | 12 | −228.46992 |  | −0.009 | 0.0354 |

Further known sources of error: the slab's atoms that were held still.
